# The study of a defect in HSE06 for S7: PoGeO3

Its other runs
| Program | Run | Functional | Cutoff or basis | Atoms | k-mesh | Charge | Energy (eV) | Levels round the gap (eV) |
| --- | --- | --- | --- | --- | --- | --- | --- | --- |
| VASP | supercell | pbesol | 300 eV | 80 | one point |  | −484.41178 | 5.541 5.653 6.518 7.122 |
| VASP | supercell | pbesol | 300 eV | 81 | one point | -2 | −476.74868 | 5.871 6.208 6.752 7.244 |
| VASP | supercell | pbesol | 300 eV | 81 | one point | -2 | −476.42256 | 5.777 6.638 6.921 7.232 |
| VASP | supercell | pbesol | 300 eV | 81 | one point |  | −490.84180 | 5.588 5.670 6.713 7.197 |
| VASP | supercell | pbesol | 300 eV | 81 | one point |  | −489.72453 | 5.643 5.803 6.668 6.943 |
| VASP | supercell | pbesol | 300 eV | 81 | one point |  | −487.54572 | 5.644 5.736 6.599 7.191 |
| VASP | supercell | pbesol | 300 eV | 81 | one point |  | −487.54846 | 5.655 5.764 6.631 7.217 |
| VASP | supercell | pbesol | 300 eV | 81 | one point |  | −487.65371 | 5.704 5.836 6.630 7.203 |
| VASP | supercell | pbesol | 300 eV | 81 | one point | -1 | −484.15581 | 5.656 6.673 7.192 7.304; 5.586 5.685 6.743 7.240 |
| VASP | supercell | pbesol | 300 eV | 81 | one point | -1 | −484.14672 | 5.658 6.671 7.185 7.317; 5.585 5.687 6.742 7.234 |
| VASP | supercell | r2scan+rvv10 | 420 eV | 80 | one point |  | −1551.14921 | 5.072 5.226 6.302 6.901 |
| VASP | supercell | r2scan+rvv10 | 420 eV | 81 | one point | -2 | −1544.65472 | 5.426 5.792 6.527 7.023 |
| VASP | supercell | r2scan+rvv10 | 420 eV | 81 | one point |  | −1558.24034 | 5.126 5.239 6.508 6.982 |
| VASP | supercell | hse06 | 420 eV | 81 | one point |  | −585.64098 | 4.778 4.906 6.627 7.121 |
| VASP | supercell | hse06 | 420 eV | 80 | one point |  | −577.52377 | 4.726 4.897 6.415 7.045 |
